# Inelastic neutron scattering: NaB4SbF16, polymorph S173

The nominal charges in NaB4SbF16 are Na +1, B +3, Sb +3 and F -1.

Inelastic neutron scattering of polymorph S173: peaks of a powder's coherent one-phonon spectrum at 20 K, from the learned potential's phonons, averaged over Q from 2 to 10 1/Å
A peak is a bin, 1.30 meV wide, that stands over three combined standard errors above the dip between it and any higher one. The search starts after the first bin that lies wholly above 0.1 THz, and at most the ten highest are listed.
| Energy (meV) | THz | S (fm² per meV and atom) | Standard error of S over ten batches of directions |
| --- | --- | --- | --- |
| 3.2 | 0.79 | 0.4020 | ±0.0065 |
| 11.0 | 2.67 | 0.2072 | ±0.0025 |
| 14.9 | 3.61 | 0.1619 | ±0.0011 |
| 18.8 | 4.55 | 0.0976 | ±0.0011 |
| 25.3 | 6.12 | 0.0370 | ±0.0009 |
| 30.5 | 7.38 | 0.0313 | ±0.0006 |
| 33.1 | 8.01 | 0.0662 | ±0.0009 |
| 47.4 | 11.46 | 0.0243 | ±0.0004 |
| 59.1 | 14.29 | 0.0365 | ±0.0004 |
| 64.3 | 15.55 | 0.0255 | ±0.0005 |

Limits and warnings
The bars cover the sampling alone. Incoherent scattering, absorption, scattering by several phonons and the modes' widths are left out, as is which Q and E an instrument can reach.
With the force constants interpolated between the supercell's own wave vectors, S173 has imaginary modes down to 0.18i THz, which are left out of any sum that meets them. At q = (−1/8, 0, 0) in the conventional cell's reciprocal axes, interpolation gives 0.18i THz, and a supercell that holds that wave vector gives 0.26 THz. So that mode is an artefact of the interpolation.
In S173 55% of the rms force at 300 K isn't harmonic, so its values at that temperature and above are rough.
For Na in S173 41% of the rms force isn't harmonic at 100 K, so that element's motion is rough from there.
No separate long-range electric term is added to the phonons, so the splitting of longitudinal from transverse optical modes is missing at Γ and rough near it.
Neutrons are strongly absorbed by natural B, and that absorption is left out.

Wall time and hardware
The phonons, the pair distributions and the neutron spectra together, in the learned potential, for S173 (44 atoms in the cell): 78 s on one H100 and 20 CPU cores, both shared with up to five other calculations.
